# A search under pressure: Y12ZnSn4

DFT here is VASP in r²SCAN+rVV10.

S1 at 7.5 GPa, as DFT relaxed it:
C2/m; a 13.717, b 9.399, c 7.824, α 90.0, β 119.5, γ 90.0
Y 8j 0.786 0.310 0.232
Y 8j 0.054 0.675 0.234
Y 4i 0.578 0.500 0.898
Y 4i 0.309 0.500 0.517
Zn 2d 0.000 0.500 0.500
Sn 4h 0.000 0.159 0.500
Sn 4i 0.176 0.500 0.053
Y has 11 to 13 neighbours at 2.97–3.86 Å; Zn has 8 neighbours at 3.02–3.18 Å; Sn has 9 or 10 neighbours at 2.97–3.27 Å.

VASP's OSZICAR for S1 at 7.5 GPa, and the stress from its OUTCAR, to which the script adds a correction for the finite basis (the Pulay stress):
       N       E                     dE             d eps       ncg     rms          rms(c)
DAV:   1    -0.354587937629E+03   -0.35459E+03   -0.54584E+00 16736   0.166E+01    0.460E+00
DAV:   2    -0.354587629889E+03    0.30774E-03   -0.52263E-01 17936   0.123E+01    0.405E+00
DAV:   3    -0.354601776205E+03   -0.14146E-01   -0.19714E-01 19032   0.490E+00    0.229E+00
DAV:   4    -0.354609174856E+03   -0.73987E-02   -0.45949E-02 19032   0.210E+00    0.319E-01
DAV:   5    -0.354609105762E+03    0.69094E-04   -0.10532E-02 18008   0.149E+00    0.188E-01
DAV:   6    -0.354609374033E+03   -0.26827E-03   -0.36770E-03 19032   0.599E-01    0.684E-02
DAV:   7    -0.354609447646E+03   -0.73613E-04   -0.93277E-04 18920   0.323E-01    0.388E-02
DAV:   8    -0.354609464196E+03   -0.16550E-04   -0.35257E-04 14248   0.183E-01    0.175E-02
DAV:   9    -0.354609458028E+03    0.61686E-05   -0.10985E-04 12096   0.115E-01    0.635E-03
DAV:  10    -0.354609457856E+03    0.17121E-06   -0.32670E-05  9432   0.588E-02
   1 F= -.35460946E+03 E0= -.35457931E+03  d E =-.602984E-01
  in kB      73.39959    75.13927    72.51902    -0.00000    -0.00000     0.44585
  external pressure =       73.69 kB  Pullay stress =        0.00 kB

S5 at 7.5 GPa, as DFT relaxed it:
C2; a 14.988, b 9.380, c 13.555, α 90.0, β 113.3, γ 90.0
Y 4c 0.373 0.810 0.073
Y 4c 0.138 0.809 0.420
Y 4c 0.872 0.674 0.816
Y 4c 0.142 0.822 0.692
Y 4c 0.198 0.001 0.123
Y 4c 0.877 0.321 0.823
Y 4c 0.364 0.191 0.077
Y 4c 0.638 0.695 0.421
Y 4c 0.506 0.503 0.202
Y 4c 0.641 0.685 0.693
Y 4c 0.804 0.503 0.384
Y 4c 0.488 0.002 0.298
Zn 2a 0.000 0.144 0.000
Zn 2a 0.000 0.504 0.000
Sn 2b 0.000 0.663 0.500
Sn 4c 0.783 0.500 0.605
Sn 4c 0.722 0.501 0.900
Sn 2b 0.500 0.503 0.500
Sn 2b 0.500 0.843 0.500
Sn 2a 0.000 0.853 0.000
Y has 11 to 13 neighbours at 2.91–3.86 Å; Zn has 8 or 9 neighbours at 2.73–3.16 Å; Sn has 8 to 10 neighbours at 2.73–3.35 Å.

VASP's OSZICAR for S5 at 7.5 GPa, and the stress from its OUTCAR, to which the script adds a correction for the finite basis (the Pulay stress):
       N       E                     dE             d eps       ncg     rms          rms(c)
DAV:   1    -0.709010143924E+03   -0.70901E+03   -0.10456E+01 32360   0.172E+01    0.694E+00
DAV:   2    -0.709040867751E+03   -0.30724E-01   -0.15392E+00 35120   0.132E+01    0.692E+00
DAV:   3    -0.708995719589E+03    0.45148E-01   -0.56109E-01 36320   0.623E+00    0.522E+00
DAV:   4    -0.709027805024E+03   -0.32085E-01   -0.30671E-01 35848   0.510E+00    0.160E+00
DAV:   5    -0.709028044639E+03   -0.23961E-03   -0.89699E-02 35744   0.289E+00    0.541E-01
DAV:   6    -0.709029172992E+03   -0.11284E-02   -0.32032E-02 35312   0.156E+00    0.362E-01
DAV:   7    -0.709030357094E+03   -0.11841E-02   -0.14376E-02 36328   0.797E-01    0.123E-01
DAV:   8    -0.709030840877E+03   -0.48378E-03   -0.52904E-03 36328   0.481E-01    0.116E-01
DAV:   9    -0.709031030762E+03   -0.18988E-03   -0.23921E-03 32616   0.313E-01    0.464E-02
DAV:  10    -0.709031113446E+03   -0.82684E-04   -0.12239E-03 27248   0.205E-01    0.111E-02
DAV:  11    -0.709031185274E+03   -0.71828E-04   -0.69619E-04 20384   0.133E-01    0.147E-02
DAV:  12    -0.709031215932E+03   -0.30659E-04   -0.36489E-04 19808   0.108E-01    0.519E-03
DAV:  13    -0.709031233949E+03   -0.18016E-04   -0.19317E-04 17288   0.783E-02    0.271E-03
DAV:  14    -0.709031245376E+03   -0.11427E-04   -0.10578E-04 16352   0.644E-02    0.364E-03
DAV:  15    -0.709031251550E+03   -0.61735E-05   -0.60069E-05 15688   0.521E-02
   1 F= -.70903125E+03 E0= -.70897371E+03  d E =-.115077E+00
  in kB      74.89645    74.84803    75.30484     0.00000    -0.00000     0.11150
  external pressure =       75.02 kB  Pullay stress =        0.00 kB

S2 at 7.5 GPa, as DFT relaxed it:
P1; a 7.852, b 8.269, c 15.187, α 100.2, β 94.7, γ 113.6
Y 0.000 0.485 0.321
Y 0.404 0.286 0.591
Y 0.164 0.067 0.829
Y 0.989 0.181 0.645
Y 0.974 0.366 0.878
Y 0.227 0.941 0.416
Y 0.541 0.031 0.732
Y 0.378 0.471 0.019
Y 0.714 0.640 0.239
Y 0.848 0.656 0.034
Y 0.237 0.756 0.184
Y 0.813 0.831 0.470
Y 0.501 0.477 0.817
Y 0.895 0.297 0.094
Y 0.674 0.087 0.329
Y 0.493 0.187 0.147
Y 0.469 0.369 0.376
Y 0.720 0.924 0.912
Y 0.033 0.042 0.234
Y 0.862 0.462 0.519
Y 0.209 0.635 0.743
Y 0.353 0.656 0.544
Y 0.750 0.750 0.685
Y 0.301 0.824 0.966
Zn 0.609 0.059 0.531
Zn 0.929 0.701 0.853
Sn 0.577 0.231 0.938
Sn 0.436 0.720 0.360
Sn 0.780 0.401 0.704
Sn 0.630 0.881 0.119
Sn 0.074 0.239 0.443
Sn 0.279 0.410 0.202
Sn 0.144 0.883 0.617
Sn 0.104 0.063 0.030
Y has 10 to 13 neighbours at 2.92–4.03 Å; Zn has 8 or 9 neighbours at 2.80–3.19 Å; Sn has 8 to 10 neighbours at 2.80–3.35 Å.

VASP's OSZICAR for S2 at 7.5 GPa, and the stress from its OUTCAR, to which the script adds a correction for the finite basis (the Pulay stress):
       N       E                     dE             d eps       ncg     rms          rms(c)
DAV:   1    -0.712229759290E+03   -0.71223E+03   -0.14178E+01 34536   0.371E+01    0.176E+01
DAV:   2    -0.720559067685E+03   -0.83293E+01   -0.27352E+01 35792   0.872E+01    0.401E+01
DAV:   3    -0.708253199052E+03    0.12306E+02   -0.13362E+01 36272   0.467E+01    0.625E+00
DAV:   4    -0.709054212871E+03   -0.80101E+00   -0.17956E+00 36120   0.737E+00    0.756E+00
DAV:   5    -0.709090038413E+03   -0.35826E-01   -0.30679E-01 36328   0.379E+00    0.784E+00
DAV:   6    -0.709091208290E+03   -0.11699E-02   -0.99102E-02 36120   0.266E+00    0.813E+00
DAV:   7    -0.709056163972E+03    0.35044E-01   -0.17475E-01 35112   0.422E+00    0.674E+00
DAV:   8    -0.709072596298E+03   -0.16432E-01   -0.25857E-01 33696   0.535E+00    0.878E+00
DAV:   9    -0.709084051262E+03   -0.11455E-01   -0.75033E-02 35984   0.245E+00    0.911E+00
DAV:  10    -0.709060289748E+03    0.23762E-01   -0.24356E-02 35712   0.182E+00    0.795E+00
DAV:  11    -0.709051023676E+03    0.92661E-02   -0.29773E-02 35112   0.158E+00    0.661E+00
DAV:  12    -0.709057569488E+03   -0.65458E-02   -0.11119E-02 34872   0.107E+00    0.690E+00
DAV:  13    -0.709054974893E+03    0.25946E-02   -0.25618E-03 35688   0.494E-01    0.625E+00
DAV:  14    -0.709052455694E+03    0.25192E-02   -0.52773E-03 34360   0.741E-01    0.486E+00
DAV:  15    -0.709052152277E+03    0.30342E-03   -0.40849E-03 35160   0.578E-01    0.397E+00
DAV:  16    -0.709052344489E+03   -0.19221E-03   -0.99630E-04 35688   0.236E-01    0.369E+00
DAV:  17    -0.709051977789E+03    0.36670E-03   -0.84598E-04 30608   0.276E-01    0.304E+00
DAV:  18    -0.709051861873E+03    0.11592E-03   -0.32963E-03 33152   0.708E-01    0.173E+00
DAV:  19    -0.709052132004E+03   -0.27013E-03   -0.26598E-03 35744   0.520E-01    0.915E-01
DAV:  20    -0.709052298363E+03   -0.16636E-03   -0.71439E-04 36264   0.179E-01    0.780E-01
DAV:  21    -0.709052307659E+03   -0.92957E-05   -0.38622E-04 26192   0.189E-01    0.436E-01
DAV:  22    -0.709052322016E+03   -0.14357E-04   -0.10812E-03 32736   0.314E-01    0.178E-01
DAV:  23    -0.709052364608E+03   -0.42592E-04   -0.31089E-04 33120   0.132E-01    0.156E-01
DAV:  24    -0.709052378119E+03   -0.13512E-04   -0.27263E-05 15600   0.558E-02    0.929E-02
DAV:  25    -0.709052362956E+03    0.15163E-04   -0.58715E-05 16840   0.718E-02    0.166E-01
DAV:  26    -0.709052381854E+03   -0.18897E-04   -0.24981E-05 15824   0.915E-02    0.342E-02
DAV:  27    -0.709052379652E+03    0.22014E-05   -0.79270E-06 13544   0.419E-02
   1 F= -.70905238E+03 E0= -.70899085E+03  d E =-.123065E+00
  in kB      74.78731    74.51355    74.62722     0.01514     0.12841     0.01407
  external pressure =       74.64 kB  Pullay stress =        0.00 kB

Y2Zn at 7.5 GPa, as DFT relaxed it:
Pnma; a 6.503, b 4.843, c 8.722, α 90.0, β 90.0, γ 90.0
Y 4c 0.328 0.250 0.079
Y 4c 0.014 0.750 0.193
Zn 4c 0.768 0.250 0.098
Y has 11 or 12 neighbours at 2.84–3.57 Å; Zn has 7 neighbours at 2.84–3.02 Å.

VASP's OSZICAR for Y2Zn at 7.5 GPa, and the stress from its OUTCAR, to which the script adds a correction for the finite basis (the Pulay stress):
       N       E                     dE             d eps       ncg     rms          rms(c)
DAV:   1    -0.197357569720E+03   -0.19736E+03   -0.40630E+00 10512   0.174E+01    0.393E+00
DAV:   2    -0.197225524124E+03    0.13205E+00   -0.13754E+00 11072   0.143E+01    0.392E+00
DAV:   3    -0.197213405004E+03    0.12119E-01   -0.98170E-02 10384   0.415E+00    0.291E+00
DAV:   4    -0.197214950544E+03   -0.15455E-02   -0.46193E-02 10000   0.134E+00    0.439E-01
DAV:   5    -0.197213625148E+03    0.13254E-02   -0.73752E-03 10880   0.500E-01    0.268E-01
DAV:   6    -0.197213651517E+03   -0.26369E-04   -0.53232E-04 11200   0.157E-01    0.878E-02
DAV:   7    -0.197213646301E+03    0.52152E-05   -0.78893E-05 10344   0.563E-02    0.149E-02
DAV:   8    -0.197213642120E+03    0.41814E-05   -0.60244E-06  5256   0.191E-02    0.901E-03
DAV:   9    -0.197213635947E+03    0.61735E-05   -0.18955E-06  4800   0.196E-02    0.223E-03
DAV:  10    -0.197213635214E+03    0.73293E-06   -0.12001E-06  4680   0.139E-02
   1 F= -.19721364E+03 E0= -.19720370E+03  d E =-.198689E-01
  in kB      74.38235    75.29259    75.29751     0.00000     0.00000     0.00000
  external pressure =       74.99 kB  Pullay stress =        0.00 kB

Y5Sn3 at 7.5 GPa, as DFT relaxed it:
P63/mcm; a 8.706, b 8.706, c 6.299, α 90.0, β 90.0, γ 120.0
Y 6g 0.762 0.762 0.750
Y 4d 0.333 0.667 0.000
Sn 6g 0.605 0.605 0.250
Y has 14 or 15 neighbours at 3.00–3.77 Å; Sn has 9 neighbours at 3.00–3.43 Å.

VASP's OSZICAR for Y5Sn3 at 7.5 GPa, and the stress from its OUTCAR, to which the script adds a correction for the finite basis (the Pulay stress):
       N       E                     dE             d eps       ncg     rms          rms(c)
DAV:   1    -0.360067417386E+03   -0.36007E+03   -0.51295E+00  5816   0.158E+01    0.286E+00
DAV:   2    -0.360082958732E+03   -0.15541E-01   -0.38337E-01  6928   0.869E+00    0.320E+00
DAV:   3    -0.360088620955E+03   -0.56622E-02   -0.53029E-02  6752   0.199E+00    0.300E+00
DAV:   4    -0.360095676113E+03   -0.70552E-02   -0.44125E-02  6880   0.174E+00    0.950E-01
DAV:   5    -0.360098512438E+03   -0.28363E-02   -0.13500E-02  6944   0.757E-01    0.499E-01
DAV:   6    -0.360098144702E+03    0.36774E-03   -0.14800E-03  6472   0.429E-01    0.377E-01
DAV:   7    -0.360098019553E+03    0.12515E-03   -0.72665E-04  6496   0.199E-01    0.857E-02
DAV:   8    -0.360098001087E+03    0.18466E-04   -0.21829E-04  5784   0.118E-01    0.690E-02
DAV:   9    -0.360097990869E+03    0.10218E-04   -0.12480E-05  3264   0.811E-02    0.422E-02
DAV:  10    -0.360097985907E+03    0.49620E-05   -0.38531E-05  4648   0.382E-02    0.880E-03
DAV:  11    -0.360097983959E+03    0.19486E-05   -0.27448E-06  2760   0.407E-02
   1 F= -.36009798E+03 E0= -.36007600E+03  d E =-.439687E-01
  in kB      74.15661    74.15661    73.82803     0.00000    -0.00000     0.00000
  external pressure =       74.05 kB  Pullay stress =        0.00 kB

Y at 7.5 GPa, as DFT relaxed it:
P63/mmc; a 3.509, b 3.509, c 5.358, α 90.0, β 90.0, γ 120.0
Y 2c 0.333 0.667 0.250
Y has 12 neighbours at 3.36–3.51 Å.

VASP's OSZICAR for Y at 7.5 GPa, and the stress from its OUTCAR, to which the script adds a correction for the finite basis (the Pulay stress):
       N       E                     dE             d eps       ncg     rms          rms(c)
DAV:   1    -0.399029257555E+02   -0.39903E+02   -0.48783E-01  4160   0.377E+00    0.237E+00
DAV:   2    -0.399013097581E+02    0.16160E-02   -0.28394E-02  5856   0.780E-01    0.151E+00
DAV:   3    -0.399000669150E+02    0.12428E-02   -0.10951E-02  4464   0.528E-01    0.316E-01
DAV:   4    -0.398999239982E+02    0.14292E-03   -0.52159E-04  5424   0.120E-01    0.220E-01
DAV:   5    -0.398997804491E+02    0.14355E-03   -0.32817E-04  4656   0.836E-02    0.971E-02
DAV:   6    -0.398997806967E+02   -0.24763E-06   -0.10883E-05  5568   0.166E-02    0.333E-02
DAV:   7    -0.398997807189E+02   -0.22224E-07   -0.98228E-07  5296   0.468E-03
   1 F= -.39899781E+02 E0= -.39895076E+02  d E =-.940912E-02
  in kB      74.81061    74.81061    75.38540     0.00000    -0.00000    -0.00000
  external pressure =       75.00 kB  Pullay stress =        0.00 kB
